# Phonons of K4Si2OF10 in DFT: K3Na7Li8Si6O3F36

Calculated with VASP (r²SCAN+rVV10) and phonopy.

## The displacements

| Run | Atom | Displacement (Å) | Energy above the undisplaced cell (meV) | Restoring force over displacement (eV/Å²) | Electronic steps |
| --- | --- | --- | --- | --- | --- |
| 1 | O 1 | −0.0049 0.0146 −0.0128 | 9.32 | 25.712 | 11 |
| 2 | F 6 | −0.0049 0.0146 −0.0128 | 6.31 | 11.529 | 10 |
| 3 | F 6 | 0.0146 0.0049 0.0128 | 5.81 | 7.778 | 10 |
| 4 | F 6 | 0.0146 0.0049 −0.0128 | 5.91 | 8.126 | 11 |
| 5 | F 31 | −0.0049 0.0146 −0.0128 | 6.23 | 11.210 | 11 |
| 6 | Si 56 | −0.0049 0.0146 −0.0128 | 11.90 | 38.110 | 10 |
| 7 | K 66 | −0.0049 0.0146 −0.0128 | 4.75 | 2.884 | 11 |
| 8 | K 66 | 0.0146 0.0049 0.0128 | 5.11 | 4.666 | 10 |
| 9 | K 71 | −0.0049 0.0146 −0.0128 | 4.66 | 2.512 | 11 |
| 10 | F 6 | 0.0049 −0.0146 0.0128 | 6.76 | 12.021 | 11 |
| 11 | F 6 | −0.0146 −0.0049 −0.0128 | 5.64 | 7.771 | 10 |
| 12 | F 6 | −0.0146 −0.0049 0.0128 | 5.67 | 7.987 | 11 |
| 13 | F 31 | 0.0049 −0.0146 0.0128 | 6.74 | 11.844 | 10 |
| 14 | Si 56 | 0.0049 −0.0146 0.0128 | 11.67 | 37.971 | 11 |
| 15 | K 71 | 0.0049 −0.0146 0.0128 | 4.66 | 2.466 | 11 |
| 16 | O 1 | 0.0049 −0.0146 0.0128 | 9.32 | 25.710 | 11 |
| 17 | K 66 | 0.0049 −0.0146 0.0128 | 4.74 | 2.856 | 10 |
| 18 | K 66 | −0.0146 −0.0049 −0.0128 | 5.11 | 4.682 | 11 |

## The run that the report quotes

```
DAV:   5    -0.703537734137E+03    0.64297E-03   -0.90790E-03  1176   0.244E-01    0.402E-01
DAV:   6    -0.703537932698E+03   -0.19856E-03   -0.80682E-04  1336   0.960E-02    0.226E-01
DAV:   7    -0.703537800964E+03    0.13173E-03   -0.49128E-04  1168   0.779E-02    0.408E-02
DAV:   8    -0.703537775971E+03    0.24993E-04   -0.10958E-04  1240   0.388E-02    0.251E-02
DAV:   9    -0.703537762752E+03    0.13219E-04   -0.26872E-06   616   0.760E-03    0.625E-03
DAV:  10    -0.703537755632E+03    0.71199E-05   -0.20658E-06   600   0.739E-03    0.538E-03
DAV:  11    -0.703537755081E+03    0.55085E-06   -0.97278E-07   624   0.514E-03
   1 F= -.70353776E+03 E0= -.70353776E+03  d E =-.992803E-11
```

```
  FREE ENERGIE OF THE ION-ELECTRON SYSTEM (eV)
  ---------------------------------------------------
  free  energy   TOTEN  =      -703.53775508 eV

  energy  without entropy=     -703.53775508  energy(sigma->0) =     -703.53775508
 POSITION                                       TOTAL-FORCE (eV/Angst)
 -----------------------------------------------------------------------------------
     -0.00487      0.01461     -0.01276         0.046185     -0.138602      0.629870
      5.70860      5.70860      0.00000         0.000108      0.002264     -0.000231
      2.85430      8.56290     -7.47392        -0.000832     -0.000128     -0.000110
     11.41721      5.70860     -0.00000        -0.000787     -0.000094     -0.000139
      8.56290      8.56290     -7.47392         0.000092      0.002262     -0.000159
      7.34790      4.06931     -5.70570         0.001483     -0.010396      0.005658
     13.05650      9.77791     -5.70570        -0.008591      0.009943      0.000635
      1.63929      9.77791     -5.70570        -0.010100      0.005855      0.001102
     10.20220      6.92361      1.76823        -0.008514      0.007760      0.000794
      7.34790      9.77791     -5.70570        -0.007631      0.006006      0.000926
      4.49360      6.92361     -1.76823        -0.009347      0.008686      0.000411
      1.63929      9.77791     -9.24215        -0.008120      0.008004     -0.000424
     10.20220      6.92361     -1.76823        -0.011087      0.008409     -0.000823
      7.34790      9.77791     -9.24215        -0.011264      0.010447     -0.002315
     15.91080      6.92361     -1.76823        -0.052344      0.043348     -0.064787
     12.63221      4.49360     -1.76823         0.006400     -0.007149     -0.001822
      1.21501      4.49360     -1.76823         0.007903     -0.003117     -0.002268
      6.92361     10.20220     -1.76823         0.017448     -0.023119      0.003664
      6.92361      4.49360     -1.76823         0.008828     -0.007012     -0.002056
      4.06931      7.34790     -9.24215         0.007891     -0.005287     -0.002104
      7.34790      7.34790     -5.70570        -0.008040     -0.010115      0.003325
     13.05650     13.05650     -5.70570         0.030010      0.013697     -0.042880
      4.49360      4.49360      1.76823        -0.008244     -0.009095      0.001493
      1.63929      7.34790     -5.70570        -0.010593     -0.010941      0.002394
     10.20220      4.49360      1.76823        -0.006813     -0.009312      0.001146
      9.77791      9.77791     -9.24215         0.007572      0.011139     -0.003346
      1.21501      1.21501     -1.76823         0.047281      0.034544     -0.048941
      6.92361      6.92361     -1.76823         0.007746      0.010159     -0.001548
      4.06931      9.77791     -9.24215         0.008901      0.010872     -0.003687
     12.63221      6.92361     -1.76823         0.005153      0.009220     -0.002412
      5.70860      5.70860     -3.40255         0.000589     -0.000557     -0.017368
     11.41721     11.41721     -3.40255         0.001589      0.000999     -0.019243
     11.41721      5.70860     -3.40255        -0.001417     -0.000879     -0.018586
      0.00000      5.70860     -3.40255        -0.001175      0.002473     -0.020524
      8.56290      2.85430      4.07138         0.001582     -0.004768     -0.026060
      4.06931      7.34790     -5.70570         0.009148     -0.008920      0.000301
     12.63221      4.49360      1.76823         0.012158     -0.009298      0.000661
      9.77791      7.34790     -5.70570         0.010910     -0.008714      0.001548
     -1.63929      7.34790     -5.70570        -0.029937      0.024401     -0.060843
      6.92361      4.49360      1.76823         0.008949     -0.006882     -0.001235
      4.06931      4.06931     -5.70570         0.010495      0.010201     -0.000728
      9.77791      9.77791     -5.70570         0.010872      0.010247     -0.001083
      9.77791      4.06931     -5.70570        -0.002395     -0.016564     -0.013564
      6.92361      6.92361      1.76823         0.009746      0.013775     -0.002211
      4.06931      9.77791     -5.70570         0.008491      0.008787     -0.002001
      2.85430      8.56290     -4.07138        -0.001437     -0.001096      0.016067
      2.85430      2.85430     -4.07138         0.001590      0.000798      0.015379
      8.56290      8.56290     -4.07138         0.000547     -0.000770      0.017347
      8.56290      2.85430     -4.07138         0.001506     -0.004804      0.008579
     14.27151      8.56290     -4.07138        -0.001255      0.002240      0.014121
      4.49360     10.20220     -1.76823        -0.021636     -0.036460     -0.010900
      4.49360      4.49360     -1.76823        -0.008690     -0.009460      0.000885
     10.20220     10.20220     -1.76823        -0.009140     -0.009520      0.001307
     10.20220      4.49360     -1.76823        -0.011016     -0.010844     -0.000022
      7.34790      7.34790     -9.24215        -0.009796     -0.005920     -0.000142
      5.70860      5.70860     -1.68515        -0.001745     -0.000482      0.008578
      2.85430      8.56290     -9.15907        -0.002198     -0.001498      0.011483
     11.41721      5.70860     -1.68515         0.005252      0.002064      0.011267
      8.56291      8.56290     -9.15907         0.001768     -0.007975      0.014227
      8.56290      2.85430      5.78878        -0.016691      0.050551     -0.181032
      2.85430      8.56290     -5.78878         0.004813      0.002630     -0.007663
     11.41721      5.70860      1.68515        -0.002702     -0.000939     -0.007395
      8.56290      8.56290     -5.78878        -0.002166      0.000126     -0.010414
      8.56290      2.85430     -5.78878        -0.018005      0.053765     -0.180173
      5.70860      5.70860      1.68515         0.001374     -0.007356     -0.004604
     14.27151      5.70860     -0.00000         0.000434      0.004638     -0.008930
      2.85430      5.70860      0.00000        -0.001193     -0.000949     -0.000517
      0.00000      8.56290     -7.47392         0.000585      0.004598     -0.008878
      8.56290      5.70860      0.00000         0.000794     -0.000708      0.000811
      5.70860      8.56290     -7.47393         0.000856     -0.000776      0.000798
      2.85430      5.70860     -3.73696         0.000042     -0.000642      0.000354
      8.56290     11.41721     -3.73696        -0.004119      0.001252      0.002348
      8.56290      5.70860     -3.73696        -0.000306      0.003095      0.000834
      5.70860      8.56290    -11.21089         0.000080     -0.005343      0.005461
      5.70860      2.85430      3.73696         0.004533      0.001488      0.004038
      5.70860      8.56290     -3.73696        -0.000404      0.003101      0.000799
      5.70860      2.85430     -3.73696        -0.004166      0.001258      0.002239
     11.41721      8.56290     -3.73696        -0.000007     -0.000603      0.000315
      8.56291     11.41721    -11.21089         0.004504      0.001481      0.003894
      8.56290      5.70860      3.73696        -0.000098     -0.005427      0.005516
      5.70860      8.56290     -0.00000        -0.001546     -0.001994     -0.008842
      5.70860      2.85430     -0.00000        -0.000130     -0.000040      0.000844
      2.85430      5.70860     -7.47392         0.001103     -0.000617     -0.000315
      8.56291     11.41721     -7.47392        -0.000050     -0.000040      0.000806
      8.56291      5.70860     -7.47392        -0.001584     -0.001370     -0.008902
 -----------------------------------------------------------------------------------
    total drift:                               -0.000038      0.000007      0.000320
```

## Frequencies at the wave vectors that the supercell holds, in THz

(0.400, 0.200, −0.400): 1.44 1.77 2.17 2.20 2.64 2.83 3.05 3.19 3.35 3.46 3.79 3.85 3.99 4.07 4.10 4.34 4.46 5.20 5.35 5.60 6.14 6.65 6.81 7.27 8.50 8.58 8.66 8.85 10.84 10.91 11.65 11.80 13.17 13.25 13.33 13.71 13.86 13.88 14.07 14.69 15.18 15.36 15.47 17.35 18.99 20.26 20.70 21.23 21.65 22.70 29.68

Further known sources of error: the phonons' missing dipole–dipole term.
